# Optical properties: Zr2Si3Se9O, polymorph S4

The nominal charges in Zr2Si3Se9O are Zr +4, Si +4, Se -2 and O -2.

Optical properties of Zr2Si3Se9O in polymorph S4
Structure: S4 (Cm), 30 atoms
Method: independent electrons in r²SCAN+rVV10, shifted by 0.41 eV to HSE06's gap
Left out: excitons, local fields (not in the ±; a field response has them), transitions that need a phonon, spin–orbit coupling in the spectrum, bands over 23 eV up
Not converged: absorption just above the edge, and so its onset and a film's efficiency


VASP, diagonal of the static dielectric tensor before the shift (principal values and birefringence use the whole tensor)
     E(ev)        X           Y           Z
    0.000000    9.014433    5.748766    7.614721

VASP, HSE06's levels at the band edges (eV)
 k-point     1 :       0.0000    0.0000    0.0000
  band No.  band energies     occupation
     95       2.5666      2.00000
     96       2.6191      2.00000
     97       3.7119      0.00000
     98       3.7303      0.00000
 k-point    13 :       0.0000    0.5000    0.5000
  band No.  band energies     occupation
     95       2.5636      2.00000
     96       2.6188      2.00000
     97       3.6709      0.00000
     98       3.7568      0.00000

Direct transitions in r²SCAN+rVV10, with oscillator strengths f along x, y, z
lowest: 0.642 eV at (0, -0.5, 0.5), (Se p 93%) → (Zr d 59% and Se p 22%), f = 0.1518, 0.0000, 0.0000

First and highest prominent peaks of the mean ε₂ below 11 eV
1.46 eV: 1.96, Se p → Zr d 52% and Se p → Se p 21%
5.12 eV: 8.75, Se p → Zr d 43% and Se p → Se p 20%

Highest prominent peak of the loss function below 23 eV
19.7 eV: 3.42

Colour of daylight after 10 µm (CIELAB)
after the shift: L* 0, a* 1, b* 0
with no shift: L* 0, a* 0, b* 0

Values (± is the change between k-meshes, and at least the last digit)
Gap in r²SCAN+rVV10 (eV): 0.64
Gap in HSE06 (eV): 1.05 ± 0.02
Least direct gap after the shift (eV): 1.05 ± 0.02
Gap in HSE06 with r²SCAN's spin–orbit change (eV): 1.04 ± 0.02
Mean electronic permittivity after the shift: 6.85 ± 0.15
Most that the missing bands could add to it, by the sum rule: 0.05
Mean permittivity with no shift: 7.45
Mean index at 1550 nm: 2.664 ± 0.040
Birefringence at 1550 nm without local fields: 0.630 ± 0.118
Energy at which absorption first reaches 1 per µm (eV): 1.25 ± 0.16
Absorption 0.5 eV above the least direct gap (1/µm): 6.0 ± 1.9
Exciton's binding in the hydrogen model (meV): 81
Exciton's radius in the hydrogen model (Å): 12.9
Ideal solar efficiency of a 500 nm film (%): 23.4 ± 2.3
Solar limit of a perfect absorber with the same gap (%): 31.9 ± 0.3

Wall time and hardware
Rough PBE steps, only to start the orbitals (for the spectrum), in VASP at 600 eV, 30 atoms of S4 (Cm), 6 k-points, 124 bands: 172 s on 16 CPU cores (Intel(R) Xeon(R) Processor)
r²SCAN+rVV10, self-consistent (for the spectrum), in VASP at 600 eV, 30 atoms of S4 (Cm), 6 k-points, 124 bands: 226 s on 16 CPU cores (Intel(R) Xeon(R) Processor)
r²SCAN+rVV10, dielectric function at the held density (for the spectrum), in VASP at 600 eV, 30 atoms of S4 (Cm), 18 k-points, 336 bands: 597 s on 16 CPU cores (Intel(R) Xeon(R) Processor)
r²SCAN+rVV10, dielectric function at the held density (for the spectrum), in VASP at 600 eV, 30 atoms of S4 (Cm), 54 k-points, 336 bands: 1746 s on 16 CPU cores (Intel(R) Xeon(R) Processor)
r²SCAN+rVV10, dipoles at single k-points at the held density (for the spectrum), in VASP at 600 eV, 30 atoms of S4 (Cm), 3 k-points, 144 bands: 121 s on 16 CPU cores (Intel(R) Xeon(R) Processor)
Rough PBE steps, only to start the orbitals (for HSE06's gap), in VASP at 500 eV, 30 atoms of S4 (Cm), 16 k-points, 123 bands: 176 s on 16 CPU cores (AMD EPYC)
r²SCAN, self-consistent (for HSE06's gap), in VASP at 500 eV, 30 atoms of S4 (Cm), 16 k-points, 123 bands: 193 s on 16 CPU cores (AMD EPYC)
r²SCAN, continued with the band edges' points (for HSE06's gap), in VASP at 500 eV, 30 atoms of S4 (Cm), 16 k-points, 123 bands: 252 s on 16 CPU cores (AMD EPYC)
HSE06, self-consistent from converged r²SCAN orbitals (for HSE06's gap), in VASP at 500 eV, 30 atoms of S4 (Cm), 16 k-points, 120 bands: 15784 s on 16 CPU cores (AMD EPYC)
Rough PBE steps, only to start the orbitals (for the error bar of HSE06's gap), in VASP at 500 eV, 30 atoms of S4 (Cm), 3 k-points, 123 bands: 40 s on 16 CPU cores (AMD EPYC)
r²SCAN, self-consistent (for the error bar of HSE06's gap), in VASP at 500 eV, 30 atoms of S4 (Cm), 3 k-points, 123 bands: 73 s on 16 CPU cores (AMD EPYC)
r²SCAN, continued with the band edges' points (for the error bar of HSE06's gap), in VASP at 500 eV, 30 atoms of S4 (Cm), 4 k-points, 123 bands: 105 s on 16 CPU cores (AMD EPYC)
HSE06, self-consistent from converged r²SCAN orbitals (for the error bar of HSE06's gap), in VASP at 500 eV, 30 atoms of S4 (Cm), 4 k-points, 120 bands: 792 s on 16 CPU cores (AMD EPYC)
Rough PBE steps, only to start the orbitals (for the spin–orbit change), in VASP at 500 eV, 30 atoms of S4 (Cm), 2 k-points, 124 bands: 41 s on 16 CPU cores (AMD EPYC)
r²SCAN, self-consistent (for the spin–orbit change), in VASP at 500 eV, 30 atoms of S4 (Cm), 2 k-points, 124 bands: 52 s on 16 CPU cores (AMD EPYC)
r²SCAN, continued with the band edges' points (for the spin–orbit change), in VASP at 500 eV, 30 atoms of S4 (Cm), 3 k-points, 124 bands: 90 s on 16 CPU cores (AMD EPYC)
Rough PBE steps, only to start the orbitals of spinors (for the spin–orbit change), in VASP at 500 eV, 30 atoms of S4 (Cm), 3 k-points, 248 bands: 205 s on 16 CPU cores (AMD EPYC)
r²SCAN with spin–orbit coupling, self-consistent (for the spin–orbit change), in VASP at 500 eV, 30 atoms of S4 (Cm), 3 k-points, 248 bands: 386 s on 16 CPU cores (AMD EPYC)
r²SCAN with spin–orbit coupling, continued with the band edges' points (for the spin–orbit change), in VASP at 500 eV, 30 atoms of S4 (Cm), 4 k-points, 246 bands: 428 s on 16 CPU cores (AMD EPYC)

Further known sources of error: the limited number of empty bands.
